# Powder patterns and thermal motion: KRbNb3TlO9, polymorph S1464

DFT here is VASP in r²SCAN+rVV10.

The nominal charges in KRbNb3TlO9 are K +1, Rb +1, Nb +5, Tl +1 and O -2.

Conventional cell of polymorph S1464 in DFT, without thermal expansion
| Space group | a (Å) | b | c | α (°) | β | γ |
| --- | --- | --- | --- | --- | --- | --- |
| P1 | 9.570 | 9.883 | 11.508 | 102.3 | 94.2 | 113.0 |

Its highest X-ray peaks from 2θ = 3.1° to 70°, simulated for a wavelength of 1.5406 Å and lines 0.12° wide, each given by the reflection that adds the most at its top, and how far the learned potential's own cell would shift that
| h k l | d (Å) | 2θ (°) | Peak's height (highest = 100) | Shift in 2θ (°) |
| --- | --- | --- | --- | --- |
| 2 1 −2 | 3.237 | 27.53 | 100 | 0.05 |
| 2 0 2 | 3.159 | 28.22 | 100 | 0.06 |
| −2 2 2 | 3.145 | 28.35 | 100 | 0.05 |
| 0 3 0 | 2.926 | 30.53 | 77 | 0.04 |
| 2 −3 2 | 2.901 | 30.80 | 80 | 0.01 |
| 0 1 −4 | 2.865 | 31.19 | 66 | −0.02 |

Limits and warnings
Texture, absorption, anomalous scattering and diffuse scattering are left out.
No thermal factors or expansion could be calculated for S1464, since too many of its interpolated phonons in the learned potential are imaginary.
